# A search for the voltage window for S15: CsRbZn3AuH9

Its self-consistent runs, the preliminary ones and those for corrections included. Energies and band edges depend on the cutoff and k-points, and different programs and functionals share no zero
| Program | Functional | Cutoff (eV) | Cell | Å³/atom | k-points | Energy (eV) | Pressure (GPa) | Largest force (eV/Å) |
| --- | --- | --- | --- | --- | --- | --- | --- | --- |
| VASP | r2scan+rvv10 (spin) | 500 | H2 | 11.780 | 30 | −6.81535 |  | 0.0908 |
| VASP | r2scan+rvv10 | 600 | H2 | 12.342 | 18 | −6.82594 | −0.005 | 0.0026 |
| VASP | r2scan+rvv10 | 600 | H2 | 92.853 | 18 | −6.81724 | 0.263 | 0.1970 |
| VASP | r2scan+rvv10 | 600 | H2 | 10.101 | 6 | −6.82785 | 0.044 | 0.0342 |
| VASP | r2scan+rvv10 | 600 | H2 | 13.250 | 22 | −6.82557 | −0.003 | 0.0006 |
| VASP | r2scan+rvv10 | 600 | H2 | 12.751 | 18 | −6.82581 | 0.001 | 0.0002 |
| VASP | r2scan+rvv10 | 600 | H2 | 12.751 | 75 | −6.82582 | −0.203 | 0.0001 |
| VASP | r2scan+rvv10 (spin) | 500 | Zn6Au4 | 15.357 | 12 | −250.88406 |  | 0.2049 |
| VASP | r2scan+rvv10 | 600 | Zn6Au4 | 15.149 | 18 | −250.81950 | 0.126 | 0.0300 |
| VASP | r2scan+rvv10 (spin) | 500 | Zn6Au4 | 15.149 | 42 | −250.74490 |  | 0.0258 |
| VASP | r2scan+rvv10 | 500 | Zn6Au4 | 15.149 | 42 | −250.74490 |  | 0.0261 |
| VASP | r2scan+rvv10 | 600 | Zn6Au4 | 15.149 | 62 | −250.75302 | 0.156 | 0.0251 |
| VASP | r2scan+rvv10 (spin) | 500 | Zn24Au8 | 15.186 | 4 | −605.14151 |  | 0.0477 |
| VASP | r2scan+rvv10 | 600 | Zn24Au8 | 14.943 | 4 | −605.22651 | −0.017 | 0.0002 |
| VASP | r2scan+rvv10 (spin) | 500 | Zn24Au8 | 14.943 | 8 | −604.91737 |  | 0.0356 |
| VASP | r2scan+rvv10 | 500 | Zn24Au8 | 14.943 | 8 | −604.91742 |  | 0.0463 |
| VASP | r2scan+rvv10 | 600 | Zn24Au8 | 14.943 | 10 | −604.88325 | 0.035 | 0.0288 |
| VASP | r2scan+rvv10 (spin) | 500 | Cs8Zn4H16 | 21.334 | 6 | −308.59386 |  | 0.0686 |
| VASP | r2scan+rvv10 | 600 | Cs8Zn4H16 | 20.530 | 5 | −308.68716 | 0.014 | 0.0182 |
| VASP | r2scan+rvv10 | 600 | Cs8Zn4H16 | 20.530 | 16 | −308.68781 | −0.027 | 0.0184 |
| VASP | r2scan+rvv10 (spin) | 500 | Rb8Zn4H16 | 18.449 | 6 | −224.79964 |  | 0.0462 |
| VASP | r2scan+rvv10 | 600 | Rb8Zn4H16 | 17.892 | 5 | −224.88211 | 0.050 | 0.0058 |
| VASP | r2scan+rvv10 | 600 | Rb8Zn4H16 | 17.892 | 16 | −224.88137 | 0.030 | 0.0072 |
| VASP | r2scan+rvv10 (spin) | 500 | Li1H1 | 8.104 | 20 | −8.42751 |  | 0.0000 |
| VASP | r2scan+rvv10 | 600 | Li1H1 | 8.014 | 16 | −8.43561 | 0.008 | 0.0000 |
| VASP | r2scan+rvv10 | 600 | Li1H1 | 8.014 | 56 | −8.43626 | −0.307 | 0.0000 |
| VASP | r2scan+rvv10 (spin) | 500 | Li1Zn3Au2 | 15.141 | 13 | −130.28300 |  | 0.1505 |
| VASP | r2scan+rvv10 | 600 | Li1Zn3Au2 | 14.807 | 17 | −130.32838 | 0.024 | 0.0015 |
| VASP | r2scan+rvv10 (spin) | 500 | Li1Zn3Au2 | 14.807 | 38 | −130.34535 |  | 0.0759 |
| VASP | r2scan+rvv10 | 500 | Li1Zn3Au2 | 14.807 | 38 | −130.34535 |  | 0.0715 |
| VASP | r2scan+rvv10 | 600 | Li1Zn3Au2 | 14.807 | 62 | −130.33833 | −0.103 | 0.0387 |
| VASP | r2scan+rvv10 (spin) | 500 | Li8Zn4H16 | 9.456 | 9 | −128.92202 |  | 0.0396 |
| VASP | r2scan+rvv10 | 600 | Li8Zn4H16 | 9.405 | 6 | −129.05061 | 0.043 | 0.0141 |
| VASP | r2scan+rvv10 | 600 | Li8Zn4H16 | 9.405 | 24 | −129.04430 | −0.200 | 0.0126 |
| VASP | r2scan+rvv10 (spin) | 500 | Zn8Au4 | 15.379 | 12 | −267.85644 |  | 0.1473 |
| VASP | r2scan+rvv10 | 600 | Zn8Au4 | 15.085 | 16 | −267.98339 | −0.181 | 0.0152 |
| VASP | r2scan+rvv10 (spin) | 500 | Zn8Au4 | 15.085 | 36 | −267.97561 |  | 0.0304 |
| VASP | r2scan+rvv10 | 500 | Zn8Au4 | 15.085 | 36 | −267.97561 |  | 0.0326 |
| VASP | r2scan+rvv10 | 600 | Zn8Au4 | 15.085 | 56 | −267.93053 | −0.253 | 0.0362 |
| VASP | r2scan+rvv10 (spin) | 500 | Li2Zn4Au6 | 15.443 | 7 | −342.86796 |  | 0.0996 |
| VASP | r2scan+rvv10 | 600 | Li2Zn4Au6 | 15.052 | 10 | −343.05182 | 0.153 | 0.0083 |
| VASP | r2scan+rvv10 (spin) | 500 | Li2Zn4Au6 | 15.052 | 19 | −342.78424 |  | 0.1082 |
| VASP | r2scan+rvv10 | 500 | Li2Zn4Au6 | 15.052 | 19 | −342.78423 |  | 0.1149 |
| VASP | r2scan+rvv10 | 600 | Li2Zn4Au6 | 15.052 | 31 | −342.93272 | 0.186 | 0.1256 |
